# Self-consistent phonons for S6: PoPtO3

Its self-consistent runs, the preliminary ones and those for corrections included. Energies and band edges depend on the cutoff and k-points, and different programs and functionals share no zero. A gap that is reported also takes in k-points off these meshes. More runs aren't shown, and the results use them
| Program | Functional | Cutoff (eV) | Cell | Å³/atom | k-points | Energy (eV) | Band edges on its mesh (eV) | Pressure (GPa) | Largest force (eV/Å) |
| --- | --- | --- | --- | --- | --- | --- | --- | --- | --- |
| Our DFT code | r2scan+rvv10 | 500 | Pt2Po2O6 | 13.561 | 26 | −62273.73426 | 13.3890 14.5508 | −0.533 | 0.0389 |
| Our DFT code | r2scan+rvv10 | 500 | Pt8Po8O24 | 13.588 | 12 | −249092.68824 | 13.3878 14.7504 | 1.221 | 2.3430 |
| Our DFT code | r2scan+rvv10 | 500 | Pt8Po8O24 | 13.588 | 12 | −249093.19033 | 13.4387 14.5547 | −0.286 | 2.1778 |
| Our DFT code | r2scan+rvv10 | 500 | Pt8Po8O24 | 13.588 | 12 | −249092.96454 | 13.4026 14.6843 | 0.308 | 2.5865 |
| Our DFT code | r2scan+rvv10 | 500 | Pt8Po8O24 | 13.588 | 12 | −249093.16593 | 13.3755 14.4951 | −2.515 | 2.7199 |
| Our DFT code | r2scan+rvv10 | 500 | Pt8Po8O24 | 13.588 | 12 | −249093.04353 | 13.4448 14.6311 | 0.861 | 3.3485 |
| Our DFT code | r2scan+rvv10 | 500 | Pt8Po8O24 | 13.588 | 12 | −249092.71085 | 13.4047 14.5366 | −1.860 | 2.4941 |
| Our DFT code | r2scan+rvv10 | 500 | Pt8Po8O24 | 13.588 | 12 | −249092.84654 | 13.4866 14.7129 | 2.379 | 4.3541 |
| Our DFT code | r2scan+rvv10 | 500 | Pt8Po8O24 | 13.588 | 12 | −249092.98293 | 13.5313 14.4627 | −0.157 | 2.5792 |
| Our DFT code | r2scan+rvv10 | 500 | Pt8Po8O24 | 13.588 | 12 | −249093.01419 | 13.4346 14.6057 | 0.362 | 2.7440 |
| Our DFT code | r2scan+rvv10 | 500 | Pt8Po8O24 | 13.588 | 12 | −249093.24212 | 13.4406 14.5533 | −1.309 | 2.2920 |
| Our DFT code | r2scan+rvv10 | 500 | Pt8Po8O24 | 13.588 | 12 | −249093.12969 | 13.4289 14.6744 | −0.282 | 2.3596 |
| Our DFT code | r2scan+rvv10 | 500 | Pt8Po8O24 | 13.588 | 12 | −249093.55719 | 13.4882 14.6541 | 0.136 | 2.0135 |
| Our DFT code | r2scan+rvv10 | 500 | Pt8Po8O24 | 13.588 | 12 | −249093.25854 | 13.4045 14.5744 | −0.620 | 2.6908 |
| Our DFT code | r2scan+rvv10 | 500 | Pt8Po8O24 | 13.588 | 12 | −249092.78083 | 13.5111 14.6401 | −1.017 | 2.6993 |
